# The study of a defect for F1-1: K2TlAgHg2Sb6O18

Its self-consistent runs, the preliminary ones and those for corrections included. Energies and band edges depend on the program, functional, cutoff and k-points. A gap that is reported also takes in k-points off these meshes. VASP's pressures are less well converged than its energies
| Program | Functional | Cutoff (eV) | Cell | Å³/atom | k-points | Energy (eV) | Band edges on its mesh (eV) | Pressure (GPa) | Largest force (eV/Å) |
| --- | --- | --- | --- | --- | --- | --- | --- | --- | --- |
| Our DFT code | r2scan+rvv10 | 500 | K4Tl2Ag2Hg4Sb12O36 | 14.101 | 7 | −197997.70129 | 8.9642 10.6594 | −0.635 | 0.0658 |
| Our DFT code | r2scan+rvv10 | 500 | K4Tl2Ag2Hg4Sb12O36 | 14.049 | 7 | −197997.71066 | 9.0199 10.7506 | 0.000 | 0.0044 |
| Our DFT code | r2scan+rvv10 | 500 | K4Tl2Ag2Hg4Sb12O36 | 14.049 | 26 | −197997.71024 | 9.0798 10.7506 | 0.001 | 0.0045 |
| Our DFT code | r2scan (the frozen core as stored) | 500 | K4Tl2Ag2Hg4Sb12O36 | 14.049 | 7 | −198055.77138 | 9.0397 10.7772 | 1.350 | 0.0272 |
| Our DFT code | r2scan (the frozen core as stored) | 500 | K4Tl2Ag2Hg4Sb12O36 | 14.049 | 26 | −198055.77099 | 9.0992 10.7772 | 1.350 | 0.0273 |
| Our DFT code | r2scan (the frozen core as stored) | 500 | K4Tl2Ag2Hg4Sb12O36 | 14.049 | 26 | −198055.77099 | 9.0992 10.7772 |  |  |
| Our DFT code | hse06 (the frozen core as stored) | 500 | K4Tl2Ag2Hg4Sb12O36 | 14.049 | 4 | −197772.72573 | 8.5864 10.9484 |  |  |
| Our DFT code | r2scan (the frozen core as stored) | 500 | K4Tl2Ag2Hg4Sb12O36 | 14.049 | 19 | −198055.77095 | 9.0986 10.7772 | 1.350 | 0.0274 |
| VASP | r2scan | 420 | K4Tl2Ag2Hg4Sb12O36 | 14.049 | 19 | −980.66379 |  | −0.263 | 0.1086 |
| VASP | r2scan+rvv10 | 420 | K4Tl2Ag2Hg4Sb12O36 | 14.049 | 19 | −969.27719 |  | −1.360 | 0.1038 |
| Our DFT code | r2scan | 500 | K4Tl2Ag2Hg4Sb12O36 | 14.049 | 7 | −198055.85113 | 9.0410 10.7790 | 1.346 | 0.0274 |
| Our DFT code | r2scan | 500 | K4Tl2Ag2Hg4Sb12O36 | 14.049 | 26 | −198055.85074 | 9.1006 10.7790 | 1.346 | 0.0275 |
| Our DFT code | r2scan | 500 | K4Tl2Ag2Hg4Sb12O36 | 14.049 | 7 | −198055.85113 | 9.0410 10.7790 |  |  |
| Our DFT code | r2scan | 500 | K4Tl2Ag2Hg4Sb12O36 | 14.049 | 19 | −198055.85071 | 9.1000 10.7790 |  |  |
| VASP | r2scan+rvv10 | 420 | Ag1 | 17.278 | 104 | −21.03347 |  | −1.804 | 0.0000 |
| VASP | r2scan+rvv10 | 420 | F2 | 764.940 | 1 | −5.53649 |  | −0.132 | 0.5779 |
| VASP | r2scan+rvv10 | 420 | Hg1 | 26.759 | 231 | −49.05232 |  | −0.765 | 0.0000 |
| VASP | r2scan+rvv10 | 420 | K1 | 76.265 | 35 | −5.71510 |  | −0.081 | 0.0000 |
| VASP | r2scan+rvv10 | 420 | Sb2 | 31.584 | 111 | −51.07742 |  | −0.519 | 0.0882 |
| VASP | r2scan+rvv10 | 420 | Tl2 | 30.055 | 95 | −105.62103 |  | −0.894 | 0.0000 |
| Our DFT code | r2scan+rvv10 (spin) | 500 | Ag3Hg1 | 18.321 | 14 | −36631.35208 |  | −2.477 | 0.0000 |
| Our DFT code | r2scan+rvv10 | 500 | Ag3Hg1 | 17.859 | 19 | −36631.26059 |  | −0.187 | 0.0000 |
| Our DFT code | r2scan+rvv10 (spin) | 420 | Ag3Hg1 | 17.859 | 28 | −36631.26093 |  | 0.184 | 0.0000 |
| Our DFT code | r2scan+rvv10 | 420 | Ag3Hg1 | 17.859 | 28 | −36631.26093 |  | 0.184 | 0.0000 |
| Our DFT code | r2scan+rvv10 | 500 | Ag3Hg1 | 17.859 | 140 | −36631.27950 |  | 0.030 | 0.0000 |
| Our DFT code | r2scan+rvv10 (spin) | 420 | Ag3Hg1 | 17.859 | 28 | −36630.84741 |  | 0.986 | 0.0000 |
| Our DFT code | r2scan+rvv10 (spin) | 500 | Hg4Sb4O14 | 12.825 | 4 | −89233.61864 | 10.0395 10.5293 | −2.459 | 0.0420 |
| Our DFT code | r2scan+rvv10 | 500 | Hg4Sb4O14 | 12.652 | 4 | −89233.64762 | 10.3002 10.8781 | 0.026 | 0.0031 |
| Our DFT code | r2scan+rvv10 | 500 | Hg4Sb4O14 | 12.652 | 16 | −89233.65162 | 10.3334 10.8779 | 0.045 | 0.0036 |
| Our DFT code | r2scan+rvv10 | 500 | Hg4Sb4O14 | 12.652 | 10 | −89233.65148 | 10.3203 10.8779 | 0.045 | 0.0036 |
| Our DFT code | r2scan+rvv10 (spin) | 500 | K2Sb10O26 | 13.187 | 13 | −82823.85531 | 6.9893 8.6553 | −2.032 | 0.1390 |
| Our DFT code | r2scan+rvv10 | 500 | K2Sb10O26 | 13.012 | 7 | −82823.89494 | 7.1661 8.9613 | −0.005 | 0.0095 |
| Our DFT code | r2scan+rvv10 | 500 | K2Sb10O26 | 13.012 | 39 | −82823.89728 | 7.1659 8.9613 | −0.000 | 0.0094 |
| Our DFT code | r2scan+rvv10 (spin) | 500 | K12Sb12O36 | 14.912 | 4 | −116940.25267 | 5.9766 8.6787 | −1.773 | 0.0484 |
| Our DFT code | r2scan+rvv10 | 500 | K12Sb12O36 | 14.668 | 4 | −116940.33111 | 6.1557 8.9975 | 0.010 | 0.0132 |
| Our DFT code | r2scan+rvv10 | 500 | K12Sb12O36 | 14.668 | 8 | −116940.33115 | 6.1557 8.9974 | 0.010 | 0.0128 |
| Our DFT code | r2scan+rvv10 (spin) | 500 | Tl2Sb2O6 | 18.069 | 15 | −39313.11281 | 6.0052 8.8809 | −1.453 | 0.0935 |
| Our DFT code | r2scan+rvv10 | 500 | Tl2Sb2O6 | 17.204 | 8 | −39313.14241 | 6.7326 9.4936 | 0.012 | 0.0106 |
| Our DFT code | r2scan+rvv10 | 500 | Tl2Sb2O6 | 17.207 | 9 | −39313.14198 | 6.7262 9.5411 | 0.016 | 0.0036 |
| Our DFT code | r2scan+rvv10 | 500 | Tl2Sb2O6 | 17.207 | 43 | −39313.14185 | 6.7263 9.4810 | 0.016 | 0.0036 |
| Our DFT code | r2scan+rvv10 (spin) | 500 | Hg1Ag5 | 18.047 | 27 | −51835.65752 |  | −2.520 | 0.0286 |
| Our DFT code | r2scan+rvv10 | 500 | Hg1Ag5 | 17.569 | 36 | −51835.65302 |  | 0.002 | 0.0017 |
| Our DFT code | r2scan+rvv10 (spin) | 420 | Hg1Ag5 | 17.569 | 62 | −51835.71558 |  | −0.202 | 0.0119 |
| Our DFT code | r2scan+rvv10 | 420 | Hg1Ag5 | 17.569 | 62 | −51835.71558 |  | −0.200 | 0.0119 |
| Our DFT code | r2scan+rvv10 | 500 | Hg1Ag5 | 17.569 | 149 | −51835.69260 |  | −0.061 | 0.0064 |
| Our DFT code | r2scan+rvv10 (spin) | 420 | Hg1Ag5 | 17.569 | 62 | −51835.34835 |  | 0.438 | 0.0071 |
| Our DFT code | r2scan+rvv10 (spin) | 500 | K8Ag4Sb12O36 | 14.508 | 4 | −141169.38779 | 7.5169 9.2088 | −2.027 | 0.1093 |
| Our DFT code | r2scan+rvv10 | 500 | K8Ag4Sb12O36 | 14.242 | 4 | −141169.48921 | 7.8192 9.5781 | −0.017 | 0.0302 |
| Our DFT code | r2scan+rvv10 | 500 | K8Ag4Sb12O36 | 14.242 | 8 | −141169.48967 | 7.8193 9.5780 | −0.016 | 0.0305 |
| Our DFT code | r2scan+rvv10 (spin) | 500 | K8Sb8O12F24 | 15.707 | 6 | −90583.19814 | 3.0413 6.2819 | −1.790 | 0.1791 |
| Our DFT code | r2scan+rvv10 | 500 | K8Sb8O12F24 | 15.085 | 6 | −90583.37954 | 3.4403 6.7804 | −0.011 | 0.0051 |
| Our DFT code | r2scan+rvv10 | 500 | K8Sb8O12F24 | 15.085 | 18 | −90583.37975 | 3.4401 6.7804 | −0.010 | 0.0051 |

Its other runs
| Program | Run | Functional | Cutoff or basis | Atoms | k-mesh | Charge | Energy (eV) | Levels round the gap (eV) |
| --- | --- | --- | --- | --- | --- | --- | --- | --- |
| VASP | supercell | pbesol | 420 eV | 120 | one point |  | −679.00408 | 3.779 3.784 5.441 5.647 |
| VASP | supercell | pbesol | 420 eV | 120 | one point | +1 | −681.39096 | 3.755 3.776 5.388 5.620 |
| VASP | supercell | pbesol | 420 eV | 120 | one point | +1 | −681.12121 | 3.789 3.815 5.364 5.537 |
| VASP | supercell | pbesol | 420 eV | 120 | one point | +1 | −681.11935 | 3.771 3.798 5.369 5.618 |
| VASP | supercell | pbesol | 420 eV | 120 | one point | -1 | −670.57374 | 3.755 5.429 5.625 5.823 |
| VASP | supercell | pbesol | 420 eV | 120 | one point | -1 | −670.57120 | 3.758 5.430 5.626 5.827 |
| VASP | supercell | pbesol | 420 eV | 120 | one point | -1 | −670.57826 | 3.758 5.428 5.625 5.829 |
| VASP | supercell | pbesol | 420 eV | 120 | one point | -1 | −670.56946 | 3.755 5.431 5.625 5.827 |
| VASP | supercell | pbesol | 420 eV | 120 | one point |  | −676.00025 | 3.760 5.397 5.615 5.815; 3.752 3.771 5.424 5.627 |
| VASP | supercell | pbesol | 420 eV | 120 | one point |  | −676.00123 | 3.760 5.398 5.618 5.819; 3.750 3.772 5.424 5.630 |
| VASP | supercell | r2scan+rvv10 | 420 eV | 120 | one point |  | −1938.68345 | 3.738 3.747 5.845 5.898 |
| VASP | supercell | r2scan+rvv10 | 420 eV | 120 | one point | +1 | −1941.54674 | 3.731 3.748 5.795 5.885 |
| VASP | supercell | pbesol | 420 eV | 120 | one point |  | −679.00294 | 3.775 3.782 5.441 5.643 |
